# A search for hops corrected by DFT for S2: RbXeF3

Its self-consistent runs
| Program | Functional | Cutoff (eV) | Cell | Å³/atom | k-points | Energy (eV) | Pressure (GPa) | Largest force (eV/Å) |
| --- | --- | --- | --- | --- | --- | --- | --- | --- |
| VASP | r2scan+rvv10 (charge -1) | 600 | Rb16Xe16F49 | 20.341 | 1 | −884.97682 | 1.763 | 2.1235 |
| VASP | r2scan+rvv10 (charge -1) | 600 | Rb16Xe16F49 | 20.341 | 1 | −885.45710 | 0.902 | 0.4292 |
| VASP | r2scan+rvv10 (charge -1) | 600 | Rb16Xe16F49 | 20.341 | 1 | −885.52372 | 0.904 | 0.4570 |
| VASP | r2scan+rvv10 (charge -1) | 600 | Rb16Xe16F49 | 20.341 | 1 | −885.81401 | 0.963 | 0.5275 |
| VASP | r2scan+rvv10 (charge -1) | 600 | Rb16Xe16F49 | 20.341 | 1 | −886.13715 | 0.991 | 0.5283 |
| VASP | r2scan+rvv10 (charge -1) | 600 | Rb16Xe16F49 | 20.341 | 1 | −886.34190 | 1.014 | 0.5211 |
| VASP | r2scan+rvv10 (charge -1) | 600 | Rb16Xe16F49 | 20.341 | 1 | −886.42627 | 0.918 | 0.2686 |
| VASP | r2scan+rvv10 (charge -1) | 600 | Rb16Xe16F49 | 20.341 | 1 | −886.48792 | 0.898 | 0.3367 |
| VASP | r2scan+rvv10 (charge -1) | 600 | Rb16Xe16F49 | 20.341 | 1 | −886.52136 | 0.915 | 0.4063 |
| VASP | r2scan+rvv10 (charge -1) | 600 | Rb16Xe16F49 | 20.341 | 1 | −886.55256 | 0.921 | 0.2507 |
| VASP | r2scan+rvv10 (charge -1) | 600 | Rb16Xe16F49 | 20.341 | 1 | −886.56268 | 0.976 | 0.2509 |
| VASP | r2scan+rvv10 (charge -1) | 600 | Rb16Xe16F49 | 20.341 | 1 | −887.50124 | 0.978 | 0.7187 |
| VASP | r2scan+rvv10 (charge -1) | 600 | Rb16Xe16F49 | 20.341 | 1 | −887.63998 | 0.907 | 0.4453 |
| VASP | r2scan+rvv10 (charge -1) | 600 | Rb16Xe16F49 | 20.341 | 1 | −887.66704 | 0.822 | 0.3828 |
| VASP | r2scan+rvv10 (charge -1) | 600 | Rb16Xe16F49 | 20.341 | 1 | −887.69857 | 0.811 | 0.0956 |
| VASP | r2scan+rvv10 (charge -1) | 600 | Rb16Xe16F49 | 20.341 | 1 | −887.44817 | 0.940 | 0.9316 |
| VASP | r2scan+rvv10 (charge -1) | 600 | Rb16Xe16F49 | 20.341 | 1 | −887.68153 | 0.885 | 0.4641 |
| VASP | r2scan+rvv10 (charge -1) | 600 | Rb16Xe16F49 | 20.341 | 1 | −887.74153 | 0.828 | 0.2990 |
| VASP | r2scan+rvv10 (charge -1) | 600 | Rb16Xe16F49 | 20.341 | 1 | −887.75675 | 0.820 | 0.7324 |
| VASP | r2scan+rvv10 (charge -1) | 600 | Rb16Xe16F49 | 20.341 | 1 | −887.43775 | 0.947 | 0.9024 |
| VASP | r2scan+rvv10 (charge -1) | 600 | Rb16Xe16F49 | 20.341 | 1 | −887.69278 | 0.876 | 0.4779 |
| VASP | r2scan+rvv10 (charge -1) | 600 | Rb16Xe16F49 | 20.341 | 1 | −887.75089 | 0.820 | 0.3029 |
| VASP | r2scan+rvv10 (charge -1) | 600 | Rb16Xe16F49 | 20.341 | 1 | −887.74244 | 0.821 | 0.9111 |
| VASP | r2scan+rvv10 (charge -1) | 600 | Rb16Xe16F49 | 20.341 | 1 | −887.77157 | 0.808 | 0.1522 |
| VASP | r2scan+rvv10 (charge -1) | 600 | Rb16Xe16F49 | 20.341 | 1 | −887.53994 | 0.949 | 0.8917 |
| VASP | r2scan+rvv10 (charge -1) | 600 | Rb16Xe16F49 | 20.341 | 1 | −887.73153 | 0.895 | 0.2851 |
| VASP | r2scan+rvv10 (charge -1) | 600 | Rb16Xe16F49 | 20.341 | 1 | −887.75641 | 0.817 | 0.2560 |
| VASP | r2scan+rvv10 (charge -1) | 600 | Rb16Xe16F49 | 20.341 | 1 | −887.59495 | 0.949 | 0.7494 |
| VASP | r2scan+rvv10 (charge -1) | 600 | Rb16Xe16F49 | 20.341 | 1 | −887.73111 | 0.922 | 0.5046 |
| VASP | r2scan+rvv10 (charge -1) | 600 | Rb16Xe16F49 | 20.341 | 1 | −887.73413 | 0.792 | 0.4207 |
| VASP | r2scan+rvv10 (charge -1) | 600 | Rb16Xe16F49 | 20.341 | 1 | −887.76624 | 0.814 | 0.1311 |
| VASP | r2scan+rvv10 (charge -1) | 600 | Rb16Xe16F49 | 20.341 | 1 | −887.74280 | 0.799 | 0.2383 |
| VASP | r2scan+rvv10 (charge -1) | 600 | Rb16Xe16F49 | 20.341 | 1 | −887.10648 | 1.166 | 0.6533 |
| VASP | r2scan+rvv10 (charge -1) | 600 | Rb16Xe16F49 | 20.341 | 1 | −887.25027 | 1.098 | 0.1515 |
| VASP | r2scan+rvv10 (charge -1) | 600 | Rb16Xe16F49 | 20.341 | 1 | −887.27267 | 1.025 | 0.0639 |
